# The study of a defect in HSE06 for F1-1: CsAlSnAs2

Its self-consistent runs, the preliminary ones and those for corrections included. Energies and band edges depend on the cutoff and k-points, and different programs and functionals share no zero. A gap that is reported also takes in k-points off these meshes
| Program | Functional | Cutoff (eV) | Cell | Å³/atom | k-points | Energy (eV) | Band edges on its mesh (eV) | Pressure (GPa) | Largest force (eV/Å) |
| --- | --- | --- | --- | --- | --- | --- | --- | --- | --- |
| Our DFT code | r2scan+rvv10 | 500 | Cs4Al4Sn4As8 | 30.432 | 9 | −87959.02618 | 6.9259 7.9231 | −0.066 | 0.0405 |
| Our DFT code | r2scan+rvv10 | 500 | Cs4Al4Sn4As8 | 30.378 | 14 | −87959.05332 | 6.9328 7.9698 | 0.004 | 0.0040 |
| Our DFT code | r2scan+rvv10 | 500 | Cs4Al4Sn4As8 | 30.378 | 20 | −87959.05334 | 6.9328 7.9698 | 0.004 | 0.0042 |
| Our DFT code | r2scan (the frozen core as stored) | 500 | Cs4Al4Sn4As8 | 30.378 | 9 | −87987.43513 | 6.9560 8.0264 | 0.638 | 0.0632 |
| Our DFT code | r2scan (the frozen core as stored) | 500 | Cs4Al4Sn4As8 | 30.378 | 20 | −87987.45555 | 6.9547 8.0252 | 0.634 | 0.0559 |
| Our DFT code | r2scan (the frozen core as stored) | 500 | Cs4Al4Sn4As8 | 30.378 | 20 | −87987.45555 | 6.9547 8.0252 |  |  |
| Our DFT code | hse06 (the frozen core as stored) | 500 | Cs4Al4Sn4As8 | 30.378 | 6 | −87835.63512 | 6.7907 8.1024 |  |  |
| Our DFT code | r2scan (the frozen core as stored) | 500 | Cs4Al4Sn4As8 | 30.378 | 17 | −87987.45492 | 6.9548 8.0253 | 0.633 | 0.0544 |
| VASP | r2scan | 330 | Cs4Al4Sn4As8 | 30.378 | 17 | −354.45939 |  | 0.570 | 0.0437 |
| VASP | r2scan+rvv10 | 330 | Cs4Al4Sn4As8 | 30.378 | 17 | −350.02706 |  | −0.009 | 0.0364 |
| Our DFT code | r2scan | 500 | Cs4Al4Sn4As8 | 30.378 | 9 | −87987.44643 | 6.9567 8.0293 | 0.672 | 0.0483 |
| Our DFT code | r2scan | 500 | Cs4Al4Sn4As8 | 30.378 | 20 | −87987.46680 | 6.9554 8.0282 | 0.667 | 0.0411 |
| Our DFT code | r2scan | 500 | Cs4Al4Sn4As8 | 30.378 | 9 | −87987.44643 | 6.9567 8.0293 |  |  |
| Our DFT code | r2scan | 500 | Cs4Al4Sn4As8 | 30.378 | 28 | −87987.46597 | 6.9554 8.2214 |  |  |

Its other runs
| Program | Run | Functional | Cutoff or basis | Atoms | k-mesh | Charge | Energy (eV) | Levels round the gap (eV) |
| --- | --- | --- | --- | --- | --- | --- | --- | --- |
| VASP | supercell | pbesol | 300 eV | 60 | one point |  | −259.64974 | 2.777 3.031 4.522 4.632 |
| VASP | supercell | pbesol | 300 eV | 60 | one point | +1 | −262.71390 | 2.829 3.017 4.312 4.596 |
| VASP | supercell | pbesol | 300 eV | 60 | one point | +1 | −262.70334 | 2.814 3.073 4.361 4.566 |
| VASP | supercell | pbesol | 300 eV | 60 | one point | -1 | −254.54931 | 3.073 3.757 4.534 4.605 |
| VASP | supercell | pbesol | 300 eV | 60 | one point | -1 | −254.54055 | 3.075 3.767 4.530 4.610 |
| VASP | supercell | pbesol | 300 eV | 60 | one point | -1 | −254.54173 | 3.073 3.769 4.536 4.607 |
| VASP | supercell | pbesol | 300 eV | 60 | one point | -1 | −254.54876 | 3.071 3.760 4.532 4.608 |
| VASP | supercell | pbesol | 300 eV | 60 | one point | -1 | −254.45153 | 3.040 3.823 4.517 4.582 |
| VASP | supercell | pbesol | 300 eV | 60 | one point |  | −258.49698 | 3.017 4.097 4.570 4.629; 2.806 3.033 4.213 4.589 |
| VASP | supercell | pbesol | 300 eV | 60 | one point |  | −258.50559 | 3.025 4.009 4.563 4.625; 2.801 3.043 4.165 4.582 |
| VASP | supercell | pbesol | 300 eV | 60 | one point |  | −258.50440 | 3.022 4.051 4.564 4.623; 2.801 3.039 4.191 4.583 |
| VASP | supercell | r2scan+rvv10 | 330 eV | 60 | one point |  | −1051.18792 | 3.223 3.452 5.232 5.337 |
| VASP | supercell | r2scan+rvv10 | 330 eV | 60 | one point | +1 | −1072.13194 | 3.327 3.474 5.069 5.335 |
| VASP | supercell | r2scan+rvv10 | 330 eV | 60 | one point | -1 | −1062.62144 | 3.546 4.391 5.287 5.371 |
| VASP | supercell | r2scan+rvv10 | 330 eV | 60 | one point |  | −1067.26365 | 3.484 4.607 5.300 5.390; 3.294 3.506 4.979 5.332 |
| VASP | supercell | pbesol | 300 eV | 60 | one point |  | −259.64872 | 2.777 3.033 4.521 4.630 |
| VASP | supercell | hse06 | 330 eV | 60 | one point | +1 | −284.79823 | 3.100 3.300 5.249 5.515 |
| VASP | supercell | hse06 | 330 eV | 60 | one point |  | −281.10274 | 3.005 3.281 5.390 5.512 |
| VASP | supercell | hse06 | 330 eV | 60 | one point |  | −279.81216 | 3.308 4.541 5.463 5.553; 3.069 3.341 5.125 5.500 |
| VASP | supercell | hse06 | 330 eV | 60 | one point | -1 | −275.14121 | 3.377 4.263 5.441 5.539 |
